# Excerpts of the DFT runs: BeCr2Pt2F12

Calculated with VASP (r²SCAN+rVV10).

The nominal charges in BeCr2Pt2F12 are Be +2, Cr +3, Pt +2 and F -1.

VASP, the last line of OSZICAR for every state that had DFT:
polymorph S10, state S10, 34 atoms: 1 F= -.43037642E+03 E0= -.43037642E+03  d E =-.458685E-07  mag=    11.9994
    E0 / atoms = -430.37642 / 34 = -12.65813 eV
polymorph S1, state S1, 34 atoms: 1 F= -.42959347E+03 E0= -.42959347E+03  d E =-.137485E-22  mag=    12.0009
    E0 / atoms = -429.59347 / 34 = -12.63510 eV
polymorph S2, state S2, 51 atoms: 1 F= -.64438550E+03 E0= -.64438550E+03  d E =-.439260E-24  mag=    18.0007
    E0 / atoms = -644.38550 / 51 = -12.63501 eV
polymorph S3, state S3, 51 atoms: 1 F= -.64437708E+03 E0= -.64437708E+03  d E =-.414244E-13  mag=    18.0008
    E0 / atoms = -644.37708 / 51 = -12.63484 eV
polymorph S4, state S4, 51 atoms: 1 F= -.64437657E+03 E0= -.64437657E+03  d E =-.319013E-23  mag=    18.0004
    E0 / atoms = -644.37657 / 51 = -12.63483 eV
polymorph S5, state S5, 17 atoms: 1 F= -.21478797E+03 E0= -.21478797E+03  d E =-.740638E-40  mag=     6.0004
    E0 / atoms = -214.78797 / 17 = -12.63459 eV
polymorph S6, state S6, 17 atoms: 1 F= -.21477685E+03 E0= -.21477685E+03  d E =-.835863E-13  mag=     6.0004
    E0 / atoms = -214.77685 / 17 = -12.63393 eV
polymorph F1, state F1-1, 51 atoms: 1 F= -.64419109E+03 E0= -.64419109E+03  d E =-.165989E-20  mag=    17.9965
    E0 / atoms = -644.19109 / 51 = -12.63120 eV
polymorph F1, state F1-4, 51 atoms: 1 F= -.64418632E+03 E0= -.64418632E+03  d E =-.693266E-13  mag=    17.9942
    E0 / atoms = -644.18632 / 51 = -12.63110 eV
polymorph F1, state F1-15, 51 atoms: 1 F= -.64418444E+03 E0= -.64418444E+03  d E =-.308713E-10  mag=    18.0000
    E0 / atoms = -644.18444 / 51 = -12.63107 eV
polymorph S24, state S24, 51 atoms: 1 F= -.64413164E+03 E0= -.64413164E+03  d E =-.386961E-24  mag=    17.9998
    E0 / atoms = -644.13164 / 51 = -12.63003 eV
polymorph S25, state S25, 51 atoms: 1 F= -.64410923E+03 E0= -.64410923E+03  d E =-.153521E-26  mag=    17.9998
    E0 / atoms = -644.10923 / 51 = -12.62959 eV
polymorph S38, state S38, 34 atoms: 1 F= -.42939032E+03 E0= -.42939032E+03  d E =-.353442E-11  mag=    11.9987
    E0 / atoms = -429.39032 / 34 = -12.62913 eV
polymorph S196, state S196, 17 atoms: 1 F= -.21443004E+03 E0= -.21443004E+03  d E =-.184049E-20  mag=     5.9997
    E0 / atoms = -214.43004 / 17 = -12.61353 eV
polymorph S299, state S299, 34 atoms: 1 F= -.42847859E+03 E0= -.42847859E+03  d E =-.523718E-13  mag=    11.9935
    E0 / atoms = -428.47859 / 34 = -12.60231 eV
polymorph F1, state F1-SQS, 51 atoms: 1 F= -.64227483E+03 E0= -.64227483E+03  d E =-.174167E-23  mag=    17.9961
    E0 / atoms = -642.27483 / 51 = -12.59362 eV
The same for the competing phases that are in no reaction up to 1200 K:
BeF2 (a lone molecule), 3 atoms: 1 F= -.18000292E+02 E0= -.18000292E+02  d E =-.754517E-12
    E0 / atoms = -18.00029 / 3 = -6.00010 eV

VASP's OSZICAR for state S10:
       N       E                     dE             d eps       ncg     rms          rms(c)
DAV:   1     0.891984329549E+04    0.89198E+04   -0.15074E+05 21896   0.221E+03
DAV:   2     0.126098871278E+04   -0.76589E+04   -0.72942E+04 26936   0.121E+03
DAV:   3    -0.337855410464E+03   -0.15988E+04   -0.14856E+04 36544   0.632E+02
DAV:   4    -0.571260115655E+03   -0.23340E+03   -0.21549E+03 39624   0.307E+02
DAV:   5    -0.600411588277E+03   -0.29151E+02   -0.27227E+02 39712   0.915E+01
DAV:   6    -0.605307405239E+03   -0.48958E+01   -0.45611E+01 39472   0.405E+01    0.142E+02
DAV:   7    -0.437063273641E+03    0.16824E+03   -0.89745E+01 36200   0.728E+01    0.856E+01
DAV:   8    -0.429019298424E+03    0.80440E+01   -0.62363E+01 37200   0.543E+01    0.490E+01
DAV:   9    -0.431363710870E+03   -0.23444E+01   -0.11094E+01 39520   0.233E+01    0.435E+01
DAV:  10    -0.431801382772E+03   -0.43767E+00   -0.17727E+00 38000   0.106E+01    0.270E+01
DAV:  11    -0.430356726746E+03    0.14447E+01   -0.30442E+00 35544   0.248E+01    0.109E+01
DAV:  12    -0.430398003304E+03   -0.41277E-01   -0.18899E+00 38808   0.780E+00    0.697E+00
DAV:  13    -0.430404772259E+03   -0.67690E-02   -0.17102E-01 37600   0.344E+00    0.453E+00
DAV:  14    -0.430402892402E+03    0.18799E-02   -0.54225E-02 37904   0.156E+00    0.354E+00
DAV:  15    -0.430398489911E+03    0.44025E-02   -0.26579E-02 37768   0.140E+00    0.230E+00
DAV:  16    -0.430388135321E+03    0.10355E-01   -0.20338E-02 37984   0.186E+00    0.824E-01
DAV:  17    -0.430384498705E+03    0.36366E-02   -0.14217E-02 38520   0.981E-01    0.514E-01
DAV:  18    -0.430383737266E+03    0.76144E-03   -0.34765E-03 35880   0.383E-01    0.448E-01
DAV:  19    -0.430382061985E+03    0.16753E-02   -0.30012E-04 28888   0.311E-01    0.372E-01
DAV:  20    -0.430380111989E+03    0.19500E-02   -0.83027E-04 34160   0.366E-01    0.283E-01
DAV:  21    -0.430377461934E+03    0.26501E-02   -0.11918E-03 34544   0.759E-01    0.126E-01
DAV:  22    -0.430376639367E+03    0.82257E-03   -0.24868E-03 35872   0.528E-01    0.847E-02
DAV:  23    -0.430376550575E+03    0.88792E-04   -0.15081E-03 35960   0.254E-01    0.650E-02
DAV:  24    -0.430376475613E+03    0.74962E-04   -0.18746E-04 30232   0.120E-01    0.562E-02
DAV:  25    -0.430376404491E+03    0.71121E-04   -0.37690E-05 16432   0.186E-01    0.300E-02
DAV:  26    -0.430376412093E+03   -0.76014E-05   -0.25785E-04 31864   0.997E-02    0.192E-02
DAV:  27    -0.430376415700E+03   -0.36073E-05   -0.57576E-05 22040   0.777E-02
   1 F= -.43037642E+03 E0= -.43037642E+03  d E =-.458685E-07  mag=    11.9994

VASP's OUTCAR for state S10, positions and forces, with the atoms in the order Be Be F F F F F F F F F F F F F F F F F F F F F F F F Cr Cr Cr Cr Pt Pt Pt Pt:
 POSITION                                       TOTAL-FORCE (eV/Angst)
 -----------------------------------------------------------------------------------
      3.31463      3.93437     17.55105        -0.000407     -0.002886     -0.004244
      1.10475      0.78263     17.55844         0.000518      0.009858     -0.006145
      0.34775      3.19433      5.42791         0.002752      0.005031     -0.015239
      2.57423      1.47967      5.41314        -0.002928     -0.006355     -0.006586
      3.71672      0.79223     14.90537        -0.016718     -0.006662     -0.008122
      1.39869      3.86082     14.83131         0.020680      0.005170     -0.004530
      0.28458      0.77090      4.04217         0.003142      0.005617      0.001929
      2.56195      3.85907      4.14652         0.004293     -0.005181      0.003186
      1.44185      1.47892     13.56996        -0.019723      0.014606      0.006478
      3.60917      3.20816     13.54933         0.018855     -0.009432      0.011970
      2.75331      4.04445      6.94127        -0.002220      0.003561     -0.002722
      3.63598      0.79450     12.34228        -0.000274     -0.012183     -0.001065
      1.29550      1.75831     10.74217         0.002661     -0.012485     -0.008998
      3.54530      3.33955     10.66816        -0.011287      0.010403     -0.009319
      0.44377      3.33073      8.28553         0.008204      0.010649      0.003937
      2.70577      1.76609      8.22230        -0.004298     -0.011726      0.011133
      1.51901      1.53554     16.26875         0.000401      0.008977      0.004099
      2.50374      1.49431      2.75660         0.000458      0.003103     -0.002363
      2.15551      2.06751      0.10987         0.004993     -0.029202      0.018487
     -0.40849      0.48744     17.54258         0.000347     -0.001380     -0.006826
      3.60900      3.14297     16.24634        -0.000437     -0.008412      0.003797
      0.40866      3.16710      2.74451         0.004299     -0.012189      0.000688
      1.23040      4.03684     12.03379        -0.001594      0.007352     -0.000429
      0.38802      0.79066      6.61579        -0.003257     -0.009032      0.010977
      0.06389      3.59592      0.07921        -0.011452      0.025966      0.011088
      1.80843      4.22347     17.64610        -0.002611      0.006944     -0.005589
      0.30034     -0.06430     13.54404         0.003781      0.003256     -0.009996
      3.71158     -0.06687      5.42383         0.000115      0.001423      0.012436
      1.42999      2.30845      4.10415         0.005823      0.002771      0.010961
      2.55530      2.32663     14.88450        -0.005282     -0.000830     -0.004798
     -0.24011      1.65488      9.47725        -0.001770      0.015615     -0.001372
      3.53435      2.55867      1.43752        -0.002586      0.001340     -0.017749
      2.55059      0.17523     10.63602        -0.003634     -0.006240      0.019708
      1.45998      0.17728      8.32752         0.009156     -0.007449     -0.014781
 -----------------------------------------------------------------------------------
    total drift:                                0.003418      0.002535      0.002124
